# Charges and bonding: Fe3Si4Se12F, polymorph S24

The nominal charges in Fe3Si4Se12F are Fe +3, Si +4, Se -2 and F -1.

Charges and bonding of Fe3Si4Se12F in polymorph S24
Structure: S24 (P1), 60 atoms
Spins: collinear, with opposed sublattices, the lowest order that r²SCAN+U found in this cell; U − J: Fe 2.6 eV, as calculated in VASP for this composition, chosen within the range tried to match HSE06's moment
No gap as relaxed, with no U and the relaxation's own spin order: S24 (P1)
Method: Bader basins of the density in r²SCAN+U with rVV10, by critic2

Bader charges (e) and basin volumes (Å³), as each element's mean (± is the change with lighter settings, and at least 0.01)
Fe: +1.08 ± 0.02, nominal charge +3, volume 11.2, sites from +1.00 to +1.19
Si: +2.16 ± 0.01, nominal charge +4, volume 8.5, sites from +1.99 to +2.45
Se: -0.92 ± 0.01, nominal charge -2, volume 32.4, sites from -1.09 to -0.61
F: -0.87 ± 0.01, nominal charge -1, volume 19.0
Nominal charges are assumed with the formula, for every polymorph alike, and need not be this structure's oxidation states

Hirshfeld charges (e), as each element's mean
Fe +0.19, Si +0.22, Se -0.11, F -0.16

Least density on the line between neighbours (e/Å³), as a mean, with their mean distance and the ELF there
Si–F: 1.04 at 1.59 Å, ELF 0.71
Si–Se: 0.63 at 2.28 Å, ELF 0.89
Fe–Se: 0.44 at 2.47 Å, ELF 0.39
Fe–Fe: 0.21 at 2.90 Å, ELF 0.27
Only the outer shell of Si counts in this ELF, which raises it beside that element even where a bond is ionic. A high value there doesn't show covalent bonding.

Range of the smooth density's electrostatic energy at the nuclei, among each element's sites (eV; not core levels: no exchange, correlation or one-centre terms)
Fe 1.41, Si 0.37, Se 0.57, F 0.08

Moments of 0.1 μB or more, in spheres (radii Fe 1.08 Å, Se 1.02 Å; the spin outside is missed, so projected moments can be larger)
Fe +3.32, -3.79, +3.56, +3.53, -3.58, +3.56, +3.32, -3.71, +3.58; Se -0.11, -0.10

Wall time and hardware
r²SCAN+rVV10+U, self-consistent (for the charges), in VASP at 600 eV, 60 atoms of S24 (P1), 22 k-points, 272 bands: 22767 s on 16 CPU cores (AMD EPYC)
r²SCAN+rVV10+U, ELF of converged orbitals (for the charges), in VASP at 600 eV, 60 atoms of S24 (P1), 22 k-points, 272 bands: 100 s on 16 CPU cores (AMD EPYC)
r²SCAN+U, self-consistent (for the charges' error bars), in VASP at 500 eV, 60 atoms of S24 (P1), 2 k-points, 272 bands: 2015 s on 16 CPU cores (Intel(R) Xeon(R) Processor @ 2.80GHz)
Bader basins in critic2, 60 atoms of S24 (P1), grid 120×160×384: 28.6 s with 16 CPU threads (AMD EPYC)
Hirshfeld charges in critic2, 60 atoms of S24 (P1), grid 120×160×384: 29.6 s with 16 CPU threads (AMD EPYC)
